# Powder patterns and thermal motion: NaZn6Cu6Ag5I24, polymorph S764

DFT here is VASP in r²SCAN+rVV10.

The nominal charges in NaZn6Cu6Ag5I24 are Na +1, Zn +2, Cu +1, Ag +1 and I -1.

Conventional cell of polymorph S764 at 300 K, from DFT's static cell and the learned potential's expansion by zero-point and thermal motion together
| Space group | a (Å) | b | c | α (°) | β | γ |
| --- | --- | --- | --- | --- | --- | --- |
| P1 | 10.283 | 11.346 | 13.652 | 80.4 | 88.1 | 64.0 |

Its highest X-ray peaks from 2θ = 3.1° to 70°, simulated for a wavelength of 1.5406 Å and lines 0.12° wide, each given by the reflection that adds the most at its top, and how far the learned potential's own cell would shift that
| h k l | d (Å) | 2θ (°) | Peak's height (highest = 100) | Shift in 2θ (°) |
| --- | --- | --- | --- | --- |
| 1 2 3 | 3.797 | 23.41 | 56 | 0.05 |
| −1 2 1 | 3.778 | 23.53 | 54 | 0.06 |
| 2 0 2 | 3.728 | 23.85 | 53 | 0.09 |
| 2 2 −2 | 3.584 | 24.82 | 100 | 0.11 |
| 2 3 2 | 3.347 | 26.61 | 63 | 0.07 |
| −2 1 2 | 3.334 | 26.72 | 47 | 0.09 |

Mean square displacements in S764 at 300 K, in the learned potential (Å²)
| Na | Cu | Zn | Ag | I |
| --- | --- | --- | --- | --- |
| 0.0495 | 0.0363 | 0.0243 | 0.0394 | 0.0255 |

Limits and warnings
Texture, absorption, anomalous scattering and diffuse scattering are left out.
In S764 52% of the rms force at 600 K isn't harmonic, so its values at that temperature and above are rough.
For Cu in S764 51% of the rms force isn't harmonic at 300 K, so that element's motion is rough from there.
No separate long-range electric term is added to the phonons, so the splitting of longitudinal from transverse optical modes is missing at Γ and rough near it.
